# Thermal conductivity of the lattice: Sr3V5F26, polymorph S1

The nominal charges in Sr3V5F26 are Sr +2, V +4 and F -1.

Thermal conductivity of the lattice of polymorph S1, from three-phonon and isotope scattering in the learned potential (phono3py, relaxation times, with the terms between branches)
| T (K) | Mean over directions (W/(m K)) | Share from coherence between branches |
| --- | --- | --- |
| 100 | 1.11 | 13% |
| 200 | 0.758 | 37% |
| 300 | 0.706 | 52% |
| 600 | 0.692 | 73% |
| 900 | 0.705 | 82% |

At 300 K, in W/(m K)
| Mean | Error bar | Along a | Along b | Along c | Mean with 30 nm grains |
| --- | --- | --- | --- | --- | --- |
| 0.71 | ±0.15 | 0.732 | 0.546 | 0.840 | 0.648 |

Sources of the error bar of S1, added in quadrature
| Source | Arithmetic | Change (W/(m K)) |
| --- | --- | --- |
| Mesh, carried on to an endless one | (0.706 − 0.666)/(∛(144/72) − 1) | 0.154 |
| Range of the constants | 0.663 − 0.666 | −0.003 |

Diffusivity κ/C and effusivity √(κC) of S1, from the mean conductivity and the harmonic heat capacity
| T (K) | κ (W/(m K)) | C (MJ/(m³ K)) | Diffusivity (mm²/s) | Effusivity (W √s/(m² K)) |
| --- | --- | --- | --- | --- |
| 100 | 1.11 | 1.14 | 0.980 | 1120 |
| 300 | 0.706 | 2.24 | 0.315 | 1260 |
| 600 | 0.692 | 2.60 | 0.266 | 1340 |

The modes of S1 at 300 K, with medians weighted by the heat carried as particles
| Median frequency (THz) | Speed (km/s) | Lifetime (ps) | Mean free path (nm) |
| --- | --- | --- | --- |
| 1.1 | 1.72 | 2.6 | 4.2 |

Anharmonicity of S1
| T (K) | Width ÷ frequency, capped at 100%, mean by heat capacity | Heat capacity in overdamped modes | Anharmonic share of the rms force |
| --- | --- | --- | --- |
| 100 | 1.5% | 0.0% | 22% |
| 300 | 4.3% | 0.0% | 30% |
| 600 | 8.1% | 0.0% | 43% |

Limits and warnings
The bar is the mean's alone, and covers the mesh and the range of the third-order constants, but those constants weren't tested against DFT for S1. It doesn't cover the harmonic supercell's size, four-phonon scattering, the shift of frequencies with temperature or defects, which may matter more.
The potential has no spins, so magnetic order, its heat capacity and its coupling to the lattice are left out.
In S1 43% of the rms force at 600 K isn't harmonic, so its values at that temperature and above are rough.
No separate long-range electric term is added to the phonons, so the splitting of longitudinal from transverse optical modes is missing at Γ and rough near it.
The values are for a perfect crystal, and assume that the phase survives at each temperature.

Wall time and hardware
The test of anharmonicity, the third-order constants and phono3py's three runs, in the learned potential, for S1 (34 atoms in the cell): 550 s on one H100 and 20 CPU cores, both shared with up to five other calculations.


The mesh misses the longest sound waves, which its part of the bar doesn't cover. In other structures that left the conductivity
  too low as a rule, most of all when cold. The Lorentzian lines also overstate the terms between branches, by up to 4% of the
  mean at 300 K in a rough test with damped oscillators, and by more when hot.